# More states and competing phases in DFT: KRbTlP3O9

DFT here is VASP in r²SCAN+rVV10.

TlP5, as DFT relaxed it:
Pmc21; a 6.481, b 6.929, c 12.184, α 90.0, β 90.0, γ 90.0
Tl 2b 0.500 0.015 0.341
Tl 2a 0.000 0.777 0.500
P 2b 0.500 0.354 0.042
P 2b 0.500 0.389 0.217
P 4c 0.250 0.212 0.611
P 4c 0.253 0.406 0.761
P 2a 0.000 0.615 0.729
P 2a 0.000 0.830 0.858
P 2a 0.000 0.657 0.009
P 2b 0.500 0.338 0.511
Tl has 9 neighbours at 2.99–4.12 Å; P has 2 to 4 neighbours at 2.14–3.06 Å.

The relaxation of TlP5 on the coarser k-mesh, printed by the script:
step   energy/eV  volume/Å³  force/(eV/Å)  pressure/GPa  cycles
   1  -388.55814    580.451        0.2284        -0.667       9
   2  -388.64987    568.902        0.2258        -0.326       9
   3  -388.74406    558.184        0.1851        -0.195       9
   4  -388.77985    542.443        0.0505         0.167       9
   5  -388.77871    543.604        0.0476         0.161       9
   6  -388.78648    547.946        0.0226        -0.073      10
   7  -388.78769    545.464         0.019         0.069       9
   8  -388.97887    545.464         0.176         0.006       9
   9  -388.96062     556.44        0.1708        -0.539      15
  10  -389.02136    546.693        0.0565         0.014       9
  11  -389.02323    547.086        0.0081         0.046       9

VASP's OSZICAR for TlP5, on the final 4×4×2 k-mesh:
       N       E                     dE             d eps       ncg     rms          rms(c)
DAV:   1    -0.388973554197E+03   -0.38897E+03   -0.58304E+00  6104   0.126E+01    0.412E+00
DAV:   2    -0.389006502962E+03   -0.32949E-01   -0.42672E-01  7048   0.428E+00    0.349E+00
DAV:   3    -0.389024682882E+03   -0.18180E-01   -0.60730E-02  7104   0.175E+00    0.261E-01
DAV:   4    -0.389023202795E+03    0.14801E-02   -0.79336E-03  7072   0.851E-01    0.325E-01
DAV:   5    -0.389023223837E+03   -0.21041E-04   -0.76390E-04  6480   0.132E-01    0.125E-01
DAV:   6    -0.389023237561E+03   -0.13724E-04   -0.83066E-05  6080   0.637E-02    0.556E-02
DAV:   7    -0.389023228048E+03    0.95131E-05   -0.13469E-05  3160   0.411E-02    0.665E-03
DAV:   8    -0.389023229889E+03   -0.18413E-05   -0.79252E-06  2904   0.181E-02
   1 F= -.38902323E+03 E0= -.38902323E+03  d E =-.158835E-31

KPO3, as DFT relaxed it:
P21/c; a 6.146, b 4.108, c 12.423, α 90.0, β 112.1, γ 90.0
K 4e 0.687 0.148 0.908
P 4e 0.147 0.489 0.824
O 4e 0.363 0.652 0.825
O 4e 0.145 0.324 0.930
O 4e 0.929 0.760 0.285
K has 7 O at 2.71–3.01 Å; P has 4 O at 1.48–1.62 Å.

The relaxation of KPO3 on the coarser k-mesh, printed by the script:
step   energy/eV  volume/Å³  force/(eV/Å)  pressure/GPa  cycles
   1  -186.96812    302.163        0.0698        -1.087       9
   2   -187.0006    296.159        0.0704        -0.495      10
   3   -187.0215    290.396        0.0274         0.082      13
   4  -187.02268    290.626        0.0187         0.009      11

VASP's OSZICAR for KPO3, on the final 6×4×2 k-mesh:
       N       E                     dE             d eps       ncg     rms          rms(c)
DAV:   1    -0.187059212539E+03   -0.18706E+03   -0.34171E+00  5854   0.143E+01    0.215E+00
DAV:   2    -0.187023146857E+03    0.36066E-01   -0.34263E-01  7440   0.441E+00    0.202E+00
DAV:   3    -0.187022904583E+03    0.24227E-03   -0.46051E-02  7550   0.118E+00    0.166E+00
DAV:   4    -0.187023175376E+03   -0.27079E-03   -0.80374E-03  7024   0.702E-01    0.382E-01
DAV:   5    -0.187022731887E+03    0.44349E-03   -0.45716E-03  6822   0.417E-01    0.227E-01
DAV:   6    -0.187022757970E+03   -0.26083E-04   -0.11613E-03  6968   0.188E-01    0.130E-01
DAV:   7    -0.187022704174E+03    0.53796E-04   -0.10337E-04  6928   0.969E-02    0.574E-02
DAV:   8    -0.187022695139E+03    0.90349E-05   -0.64992E-05  6896   0.484E-02    0.252E-02
DAV:   9    -0.187022695161E+03   -0.21912E-07   -0.29888E-06  3576   0.185E-02
   1 F= -.18702270E+03 E0= -.18702270E+03  d E =-.124010E-31

Tl, as DFT relaxed it:
Im-3m; a 3.885, b 3.885, c 3.885, α 90.0, β 90.0, γ 90.0
Tl 2a 0.000 0.000 0.000
Tl has 14 neighbours at 3.36–3.89 Å.

The relaxation of Tl on the coarser k-mesh, printed by the script:
step  energy/eV  volume/Å³  force/(eV/Å)  pressure/GPa  cycles
   1  -52.57913     30.512             0        -1.212       7
   2  -52.58264     29.906             0         -0.61      10
   3  -52.58364     29.322             0         0.059      10

VASP's OSZICAR for Tl, on the final 12×12×12 k-mesh:
       N       E                     dE             d eps       ncg     rms          rms(c)
DAV:   1    -0.526153099177E+02   -0.52615E+02   -0.31772E-01  5248   0.681E+00    0.540E-01
DAV:   2    -0.526028544461E+02    0.12455E-01   -0.26650E-02  5520   0.201E+00    0.164E-01
DAV:   3    -0.526021131016E+02    0.74134E-03   -0.39083E-03  5744   0.757E-01    0.598E-02
DAV:   4    -0.526021539280E+02   -0.40826E-04   -0.16925E-04  5648   0.789E-02    0.691E-03
DAV:   5    -0.526021567197E+02   -0.27917E-05   -0.25215E-06  6144   0.819E-03    0.240E-03
DAV:   6    -0.526021594449E+02   -0.27251E-05   -0.12730E-06  6592   0.395E-03    0.755E-04
DAV:   7    -0.526021595793E+02   -0.13443E-06   -0.11845E-08  3488   0.656E-04
   1 F= -.52602160E+02 E0= -.52600231E+02  d E =-.385712E-02

TlP2, as DFT relaxed it:
P21/c; a 8.350, b 5.079, c 7.572, α 90.0, β 107.3, γ 90.0
Tl 4e 0.644 0.938 0.353
P 4e 0.937 0.599 0.367
P 4e 0.839 0.226 0.677
Tl has 6 neighbours at 2.91–3.78 Å; P has 4 neighbours at 2.18–2.97 Å.

The relaxation of TlP2 on the coarser k-mesh, printed by the script:
step   energy/eV  volume/Å³  force/(eV/Å)  pressure/GPa  cycles
   1  -281.91416    316.864        0.1404        -0.644       9
   2  -281.93217    310.554        0.1368        -0.224      10
   3  -281.95174    305.876        0.0202          0.12      10
   4  -281.95342    305.832        0.0088         0.092       9
   5  -281.95364    306.636         0.004        -0.013      10

VASP's OSZICAR for TlP2, on the final 5×3×3 k-mesh:
       N       E                     dE             d eps       ncg     rms          rms(c)
DAV:   1    -0.281955543929E+03   -0.28196E+03   -0.30256E+00  3200   0.159E+01    0.282E+00
DAV:   2    -0.281948926466E+03    0.66175E-02   -0.22231E-01  3544   0.511E+00    0.215E+00
DAV:   3    -0.281956985622E+03   -0.80592E-02   -0.47916E-02  3616   0.229E+00    0.693E-01
DAV:   4    -0.281956380578E+03    0.60504E-03   -0.58852E-03  3432   0.109E+00    0.142E-01
DAV:   5    -0.281956406635E+03   -0.26057E-04   -0.72739E-04  3016   0.128E-01    0.526E-02
DAV:   6    -0.281956427944E+03   -0.21309E-04   -0.40375E-05  2680   0.648E-02    0.168E-02
DAV:   7    -0.281956427743E+03    0.20063E-06   -0.12649E-05  2112   0.412E-02
   1 F= -.28195643E+03 E0= -.28195643E+03  d E =-.493134E-22

P, as DFT relaxed it:
Cmce; a 3.304, b 10.678, c 4.450, α 90.0, β 90.0, γ 90.0
P 8f 0.000 0.599 0.915
P has 3 neighbours at 2.21–2.25 Å.

The relaxation of P on the coarser k-mesh, printed by the script:
step  energy/eV  volume/Å³  force/(eV/Å)  pressure/GPa  cycles
   1  -35.46003     81.965        0.1712         0.057       7
   2   -35.4673     80.334        0.1683         0.427       8
   3  -35.47439     78.387        0.0194         0.115       8
   4  -35.47451     78.504        0.0025         0.035       9

VASP's OSZICAR for P, on the final 11×8×6 k-mesh:
       N       E                     dE             d eps       ncg     rms          rms(c)
DAV:   1    -0.354702391484E+02   -0.35470E+02   -0.91799E-01  9256   0.538E+00    0.182E+00
DAV:   2    -0.354781950791E+02   -0.79559E-02   -0.37969E-02 11784   0.121E+00    0.149E+00
DAV:   3    -0.354811664546E+02   -0.29714E-02   -0.57113E-03  9752   0.481E-01    0.530E-01
DAV:   4    -0.354812878648E+02   -0.12141E-03   -0.80915E-04 10016   0.168E-01    0.149E-01
DAV:   5    -0.354812935261E+02   -0.56613E-05   -0.39955E-05 11144   0.343E-02    0.617E-02
DAV:   6    -0.354812937659E+02   -0.23982E-06   -0.21137E-06  8592   0.882E-03
   1 F= -.35481294E+02 E0= -.35481162E+02  d E =-.263908E-03

TlP15, as DFT relaxed it:
P-1; a 7.162, b 9.265, c 11.771, α 89.8, β 77.4, γ 71.1
Tl 2i 0.786 0.209 0.001
P 2i 0.665 0.691 0.436
P 2i 0.724 0.870 0.171
P 2i 0.351 0.197 0.151
P 2i 0.759 0.491 0.179
P 2i 0.538 0.084 0.275
P 2i 0.524 0.727 0.179
P 2i 0.969 0.438 0.830
P 2i 0.028 0.106 0.350
P 2i 0.220 0.407 0.273
P 2i 0.899 0.761 0.299
P 2i 0.612 0.231 0.631
P 2i 0.118 0.097 0.162
P 2i 0.698 0.461 0.370
P 2i 0.992 0.343 0.409
P 2i 0.315 0.014 0.410
Tl has 11 neighbours at 3.22–4.09 Å; P has 2 or 3 neighbours at 2.15–2.31 Å.

The relaxation of TlP15 on the coarser k-mesh, printed by the script:
step   energy/eV  volume/Å³  force/(eV/Å)  pressure/GPa  cycles
   1  -371.54826    766.646        0.1969        -0.519      12
   2  -371.64241    751.393        0.2078        -0.265       9
   3  -371.72123    741.825        0.1611        -0.185       9
   4  -371.77955    730.822        0.1101        -0.062       9
   5  -371.80754    722.299         0.054          0.03       9
   6  -371.80666      715.2        0.0331         0.073       9
   7  -371.81287    716.812        0.0106         0.058       9
   8  -371.80738    716.812        0.0962         0.065      11
   9  -371.79988    731.221        0.0936        -0.288      12
  10  -371.82809    719.414        0.0215         0.094       9

VASP's OSZICAR for TlP15, on the final 4×3×2 k-mesh:
       N       E                     dE             d eps       ncg     rms          rms(c)
DAV:   1    -0.371718021601E+03   -0.37172E+03   -0.73492E+00  4120   0.105E+01    0.419E+00
DAV:   2    -0.371799652145E+03   -0.81631E-01   -0.90982E-01  6240   0.488E+00    0.438E+00
DAV:   3    -0.371805990882E+03   -0.63387E-02   -0.25840E-02  4896   0.477E-01    0.432E+00
DAV:   4    -0.371827378107E+03   -0.21387E-01   -0.28294E-02  5288   0.540E-01    0.196E+00
DAV:   5    -0.371830016279E+03   -0.26382E-02   -0.14625E-02  5208   0.468E-01    0.107E+00
DAV:   6    -0.371828833648E+03    0.11826E-02   -0.40068E-03  5136   0.198E-01    0.573E-01
DAV:   7    -0.371828252594E+03    0.58105E-03   -0.13730E-03  4848   0.114E-01    0.362E-01
DAV:   8    -0.371828137099E+03    0.11550E-03   -0.39282E-04  5600   0.730E-02    0.232E-01
DAV:   9    -0.371828123375E+03    0.13725E-04   -0.48707E-05  4136   0.205E-02    0.180E-01
DAV:  10    -0.371828093003E+03    0.30372E-04   -0.45827E-05  4024   0.243E-02    0.116E-01
DAV:  11    -0.371828087516E+03    0.54871E-05   -0.20635E-04  4416   0.442E-02    0.129E-02
DAV:  12    -0.371828083753E+03    0.37627E-05   -0.19101E-05  3152   0.158E-02
   1 F= -.37182808E+03 E0= -.37182808E+03  d E =-.874646E-87
